# A pull to the peak of the stress for S11: Sc5Sb2H21

Its self-consistent runs, the preliminary ones and those for corrections included. Energies and band edges depend on the cutoff and k-points, and different programs and functionals share no zero
| Program | Functional | Cutoff (eV) | Cell | Å³/atom | k-points | Energy (eV) | Pressure (GPa) | Largest force (eV/Å) |
| --- | --- | --- | --- | --- | --- | --- | --- | --- |
| Our DFT code | r2scan+rvv10 | 500 | Sc10Sb4H42 | 11.195 | 38 | −48076.24592 | −0.000 | 0.0002 |
| Our DFT code | r2scan+rvv10 | 500 | Sc10Sb4H42 | 11.228 | 85 | −48076.17439 | −0.001 | 0.0016 |
| Our DFT code | r2scan+rvv10 | 500 | Sc10Sb4H42 | 11.277 | 68 | −48076.16071 | −0.247 | 0.0005 |
| Our DFT code | r2scan+rvv10 | 500 | Sc10Sb4H42 | 11.390 | 68 | −48076.14721 | −0.647 | 0.0002 |
| Our DFT code | r2scan+rvv10 | 500 | Sc10Sb4H42 | 11.390 | 68 | −48076.15958 | −0.325 | 0.0001 |
| Our DFT code | r2scan+rvv10 | 500 | Sc10Sb4H42 | 11.276 | 68 | −48076.15784 | −0.415 | 0.0003 |
| Our DFT code | r2scan+rvv10 | 500 | Sc10Sb4H42 | 11.276 | 68 | −48076.15849 | −0.242 | 0.0002 |
| Our DFT code | r2scan+rvv10 | 500 | Sc10Sb4H42 | 11.276 | 68 | −48076.15027 | −0.244 | 0.0003 |
| Our DFT code | r2scan+rvv10 | 500 | Sc10Sb4H42 | 11.276 | 68 | −48076.16104 | −0.281 | 0.0003 |
| Our DFT code | r2scan+rvv10 | 500 | Sc10Sb4H42 | 11.413 | 68 | −48075.93004 | −0.980 | 0.0002 |
| Our DFT code | r2scan+rvv10 | 500 | Sc10Sb4H42 | 11.430 | 68 | −48075.92988 | −1.025 | 0.0015 |
| Our DFT code | r2scan+rvv10 | 500 | Sc10Sb4H42 | 11.435 | 68 | −48075.93051 | −1.028 | 0.0005 |
| Our DFT code | r2scan+rvv10 | 500 | Sc10Sb4H42 | 11.631 | 68 | −48075.27774 | −1.774 | 0.0015 |
| Our DFT code | r2scan+rvv10 | 500 | Sc10Sb4H42 | 11.682 | 68 | −48075.27751 | −1.789 | 0.0053 |
| Our DFT code | r2scan+rvv10 | 500 | Sc10Sb4H42 | 11.916 | 68 | −48074.35775 | −2.223 | 0.0018 |
| Our DFT code | r2scan+rvv10 | 500 | Sc10Sb4H42 | 11.918 | 68 | −48074.35871 | −2.224 | 0.0014 |
| Our DFT code | r2scan+rvv10 | 500 | Sc10Sb4H42 | 12.142 | 68 | −48073.41303 | −1.924 | 0.0007 |
| Our DFT code | r2scan+rvv10 | 500 | Sc10Sb4H42 | 12.130 | 68 | −48073.41372 | −1.918 | 0.0046 |
| Our DFT code | r2scan+rvv10 | 500 | Sc10Sb4H42 | 11.802 | 68 | −48074.84168 | −2.059 | 0.0059 |
| Our DFT code | r2scan+rvv10 | 500 | Sc10Sb4H42 | 12.026 | 68 | −48073.86355 | −2.184 | 0.0007 |
| Our DFT code | r2scan+rvv10 | 500 | Sc10Sb4H42 | 12.050 | 68 | −48073.86274 | −2.174 | 0.0017 |
| Our DFT code | r2scan+rvv10 | 500 | Sc10Sb4H42 | 12.026 | 68 | −48073.86303 | −2.165 | 0.0041 |
| Our DFT code | r2scan+rvv10 | 500 | Sc10Sb4H42 | 11.861 | 68 | −48074.60467 | −2.158 | 0.0004 |
